# A pull to the peak of the stress for F1-1: Rb2Sr2AsN

Its self-consistent runs, the preliminary ones and those for corrections included. Energies and band edges depend on the cutoff and k-points, and different programs and functionals share no zero
| Program | Functional | Cutoff (eV) | Cell | Å³/atom | k-points | Energy (eV) | Pressure (GPa) | Largest force (eV/Å) |
| --- | --- | --- | --- | --- | --- | --- | --- | --- |
| Our DFT code | r2scan+rvv10 | 500 | Rb16Sr16As8N8 | 40.317 | 11 | −151296.47454 | −0.000 | 0.0021 |
| Our DFT code | r2scan+rvv10 | 500 | Rb16Sr16As8N8 | 40.317 | 31 | −151296.48053 | −0.000 | 0.0087 |
| Our DFT code | r2scan+rvv10 | 500 | Rb16Sr16As8N8 | 40.493 | 26 | −151296.45663 | −0.032 | 0.0021 |
| Our DFT code | r2scan+rvv10 | 500 | Rb16Sr16As8N8 | 40.899 | 26 | −151296.43823 | −0.156 | 0.0016 |
| Our DFT code | r2scan+rvv10 | 500 | Rb16Sr16As8N8 | 40.899 | 26 | −151296.44208 | −0.152 | 0.0008 |
| Our DFT code | r2scan+rvv10 | 500 | Rb16Sr16As8N8 | 40.491 | 26 | −151296.44096 | −0.034 | 0.0010 |
| Our DFT code | r2scan+rvv10 | 500 | Rb16Sr16As8N8 | 40.491 | 26 | −151296.45214 | −0.027 | 0.0021 |
| Our DFT code | r2scan+rvv10 | 500 | Rb16Sr16As8N8 | 40.491 | 26 | −151296.45214 | −0.026 | 0.0021 |
| Our DFT code | r2scan+rvv10 | 500 | Rb16Sr16As8N8 | 40.499 | 26 | −151296.45671 | −0.034 | 0.0006 |
| Our DFT code | r2scan+rvv10 | 500 | Rb16Sr16As8N8 | 41.020 | 26 | −151296.36312 | −0.101 | 0.0009 |
| Our DFT code | r2scan+rvv10 | 500 | Rb16Sr16As8N8 | 41.144 | 26 | −151296.36466 | −0.138 | 0.0021 |
| Our DFT code | r2scan+rvv10 | 500 | Rb16Sr16As8N8 | 41.959 | 26 | −151296.08669 | −0.202 | 0.0015 |
| Our DFT code | r2scan+rvv10 | 500 | Rb16Sr16As8N8 | 42.113 | 26 | −151296.08901 | −0.245 | 0.0010 |
| Our DFT code | r2scan+rvv10 | 500 | Rb16Sr16As8N8 | 43.038 | 26 | −151295.71331 | −0.229 | 0.0018 |
| Our DFT code | r2scan+rvv10 | 500 | Rb16Sr16As8N8 | 43.214 | 26 | −151295.72190 | −0.274 | 0.0022 |
| Our DFT code | r2scan+rvv10 | 500 | Rb16Sr16As8N8 | 43.205 | 26 | −151295.72711 | −0.277 | 0.0009 |
| Our DFT code | r2scan+rvv10 | 500 | Rb16Sr16As8N8 | 43.002 | 26 | −151295.75392 | −0.246 | 0.0010 |
| Our DFT code | r2scan+rvv10 | 500 | Rb16Sr16As8N8 | 42.659 | 26 | −151295.92186 | −0.302 | 0.0016 |
| Our DFT code | r2scan+rvv10 | 500 | Rb16Sr16As8N8 | 42.243 | 26 | −151296.18390 | −0.354 | 0.0006 |
| Our DFT code | r2scan+rvv10 | 500 | Rb16Sr16As8N8 | 41.577 | 26 | −151296.37835 | −0.276 | 0.0003 |
| Our DFT code | r2scan+rvv10 | 500 | Rb16Sr16As8N8 | 40.903 | 26 | −151296.42237 | −0.126 | 0.0009 |
| Our DFT code | r2scan+rvv10 | 500 | Rb16Sr16As8N8 | 40.889 | 26 | −151296.42287 | −0.114 | 0.0006 |
| Our DFT code | r2scan+rvv10 | 500 | Rb16Sr16As8N8 | 40.806 | 26 | −151296.42305 | −0.088 | 0.0013 |
